# A search for the first reaction for F1-1: BaCaPb4Br2O5

Its self-consistent runs, the preliminary ones and those for corrections included. Energies and band edges depend on the cutoff and k-points, and different programs and functionals share no zero
| Program | Functional | Cutoff (eV) | Cell | Å³/atom | k-points | Energy (eV) | Pressure (GPa) | Largest force (eV/Å) |
| --- | --- | --- | --- | --- | --- | --- | --- | --- |
| VASP | r2scan+rvv10 (spin) | 500 | Ca1O1 | 13.799 | 16 | −24.02246 |  | 0.0000 |
| VASP | r2scan+rvv10 | 600 | Ca1O1 | 13.624 | 10 | −24.03012 | 0.025 | 0.0000 |
| VASP | r2scan+rvv10 | 600 | Ca1O1 | 13.624 | 35 | −24.03063 | 0.027 | 0.0000 |
| VASP | r2scan+rvv10 (spin) | 500 | Pb2O2 | 21.230 | 15 | −127.69111 |  | 0.1246 |
| VASP | r2scan+rvv10 | 600 | Pb2O2 | 19.862 | 9 | −127.71699 | 0.053 | 0.0000 |
| VASP | r2scan+rvv10 | 600 | Pb2O2 | 19.862 | 39 | −127.71954 | 0.024 | 0.0107 |
| VASP | r2scan+rvv10 (spin) | 500 | Ba8Br12O2 | 33.883 | 4 | −446.03759 |  | 0.0298 |
| VASP | r2scan+rvv10 | 600 | Ba8Br12O2 | 33.075 | 4 | −446.09392 | 0.010 | 0.0030 |
| VASP | r2scan+rvv10 | 600 | Ba8Br12O2 | 33.075 | 9 | −446.09965 | 0.012 | 0.0045 |
| VASP | r2scan+rvv10 (spin) | 500 | Pb26Br12O20 | 25.391 | 4 | −1789.74697 |  | 0.0701 |
| VASP | r2scan+rvv10 | 600 | Pb26Br12O20 | 23.958 | 3 | −1790.13455 | 0.042 | 0.0099 |
| VASP | r2scan+rvv10 | 600 | Pb26Br12O20 | 23.958 | 6 | −1790.12357 | 0.028 | 0.0126 |
| VASP | r2scan+rvv10 (spin) | 500 | Ba2Pb2O6 | 15.855 | 8 | −220.21707 |  | 0.0173 |
| VASP | r2scan+rvv10 | 600 | Ba2Pb2O6 | 15.652 | 8 | −220.22724 | 0.029 | 0.0036 |
| VASP | r2scan+rvv10 | 600 | Ba2Pb2O6 | 15.652 | 27 | −220.23679 | 0.024 | 0.0059 |
| VASP | r2scan+rvv10 (spin) | 500 | Ca4Pb2O8 | 13.846 | 12 | −237.91234 |  | 0.0870 |
| VASP | r2scan+rvv10 | 600 | Ca4Pb2O8 | 13.654 | 8 | −237.93706 | −0.000 | 0.0046 |
| VASP | r2scan+rvv10 | 600 | Ca4Pb2O8 | 13.654 | 30 | −237.94239 | 0.018 | 0.0054 |
| VASP | r2scan+rvv10 (spin) | 500 | Ba2Pb2O6 | 15.847 | 10 | −220.20980 |  | 0.0845 |
| VASP | r2scan+rvv10 | 600 | Ba2Pb2O6 | 15.645 | 10 | −220.22700 | 0.069 | 0.0088 |
| VASP | r2scan+rvv10 | 600 | Ba2Pb2O6 | 15.645 | 39 | −220.23653 | 0.076 | 0.0135 |
| VASP | r2scan+rvv10 (spin) | 500 | Pb12Br8O8 | 26.248 | 6 | −852.57243 |  | 0.0310 |
| VASP | r2scan+rvv10 | 600 | Pb12Br8O8 | 25.278 | 3 | −852.62087 | 0.001 | 0.0035 |
| VASP | r2scan+rvv10 | 600 | Pb12Br8O8 | 25.278 | 12 | −852.67798 | −0.047 | 0.0152 |
